# A search for the whole electrode reaction for S43: K2CrPdO5

Its self-consistent runs, the preliminary ones and those for corrections included. Energies and band edges depend on the cutoff and k-points, and different programs and functionals share no zero
| Program | Functional | Cutoff (eV) | Cell | Å³/atom | k-points | Energy (eV) | Pressure (GPa) | Largest force (eV/Å) |
| --- | --- | --- | --- | --- | --- | --- | --- | --- |
| VASP | r2scan+rvv10 (spin) | 500 | Pd2O2 | 12.539 | 18 | −56.13627 |  | 0.0000 |
| VASP | r2scan+rvv10 | 600 | Pd2O2 | 12.369 | 24 | −56.15381 | 0.167 | 0.0000 |
| VASP | r2scan+rvv10 (spin) | 500 | Pd2O2 | 12.369 | 40 | −56.13822 |  | 0.0000 |
| VASP | r2scan+rvv10 | 500 | Pd2O2 | 12.369 | 40 | −56.13822 |  | 0.0000 |
| VASP | r2scan+rvv10 (spin) | 500 | Pd4O4 | 12.369 | 20 | −112.27782 |  | 0.0000 |
| VASP | r2scan+rvv10 | 600 | Pd2O2 | 12.369 | 216 | −56.14972 | 0.126 | 0.0000 |
| VASP | r2scan+rvv10 (spin) | 500 | K8Cr4O16 | 16.925 | 6 | −284.39742 |  | 0.3040 |
| VASP | r2scan+rvv10 | 600 | K8Cr4O16 | 15.991 | 5 | −284.65547 | 0.025 | 0.0145 |
| VASP | r2scan+rvv10 | 600 | K8Cr4O16 | 15.991 | 16 | −284.65645 | −0.056 | 0.0129 |
| VASP | r2scan+rvv10 (spin) | 500 | Li2O1 | 7.961 | 16 | −19.90133 |  | 0.0000 |
| VASP | r2scan+rvv10 | 600 | Li2O1 | 7.968 | 10 | −19.90801 | 0.002 | 0.0000 |
| VASP | r2scan+rvv10 | 600 | Li2O1 | 7.968 | 35 | −19.90823 | 0.003 | 0.0000 |
| VASP | r2scan+rvv10 (spin) | 500 | Li2Pd1 | 13.641 | 20 | −30.06655 |  | 0.0000 |
| VASP | r2scan+rvv10 | 600 | Li2Pd1 | 13.631 | 25 | −30.12245 | 0.042 | 0.0000 |
| VASP | r2scan+rvv10 (spin) | 500 | Li2Pd1 | 13.631 | 70 | −30.10311 |  | 0.0000 |
| VASP | r2scan+rvv10 | 500 | Li2Pd1 | 13.631 | 70 | −30.10311 |  | 0.0000 |
| VASP | r2scan+rvv10 | 600 | Li2Pd1 | 13.631 | 231 | −30.13179 | −0.153 | 0.0000 |
| VASP | r2scan+rvv10 (spin) | 500 | Cr1 | 11.287 | 29 | −16.23287 |  | 0.0000 |
| VASP | r2scan+rvv10 | 600 | Cr1 | 11.220 | 72 | −16.24287 | 0.276 | 0.0000 |
| VASP | r2scan+rvv10 (spin) | 500 | Cr1 | 11.220 | 145 | −16.23006 |  | 0.0000 |
| VASP | r2scan+rvv10 | 500 | Cr1 | 11.220 | 145 | −16.23006 |  | 0.0000 |
| VASP | r2scan+rvv10 (spin) | 500 | Cr2 | 11.220 | 85 | −32.76103 |  | 0.0000 |
| VASP | r2scan+rvv10 (spin) | 500 | Cr2 | 11.220 | 333 | −32.45918 |  | 0.0000 |
| VASP | r2scan+rvv10 (spin) | 500 | Cr4 | 11.220 | 45 | −64.91827 |  | 0.0000 |
| VASP | r2scan+rvv10 (spin) | 500 | Cr4 | 11.220 | 115 | −64.92089 |  | 0.0012 |
| VASP | r2scan+rvv10 (spin) | 500 | Cr1 | 12.804 | 120 | −16.06865 |  | 0.0000 |
| VASP | r2scan+rvv10 (spin) | 500 | Cr2 | 12.804 | 70 | −32.92302 |  | 0.0000 |
| VASP | r2scan+rvv10 (spin) | 500 | Cr1 | 12.804 | 125 | −16.07335 |  | 0.0000 |
| VASP | r2scan+rvv10 (spin) | 600 | Cr2 | 12.816 | 44 | −32.94924 | −0.128 | 0.0000 |
| VASP | r2scan+rvv10 (spin) | 600 | Cr2 | 12.816 | 168 | −32.94985 | −0.246 | 0.0000 |
| VASP | r2scan+rvv10 (spin) | 500 | Cr1 | 12.816 | 120 | −16.06648 |  | 0.0000 |
| VASP | r2scan+rvv10 (spin) | 500 | Cr2 | 12.816 | 70 | −32.92280 |  | 0.0000 |
| VASP | r2scan+rvv10 (spin) | 500 | Cr1 | 12.816 | 125 | −16.07104 |  | 0.0000 |
| VASP | r2scan+rvv10 (spin) | 500 | Cr2 | 12.816 | 333 | −32.14677 |  | 0.0000 |
| VASP | r2scan+rvv10 (spin) | 500 | Cr1 | 12.816 | 145 | −16.07359 |  | 0.0000 |
| VASP | r2scan+rvv10 (spin) | 500 | K1 | 78.046 | 8 | −8.09404 |  | 0.0000 |
| VASP | r2scan+rvv10 (spin) | 600 | K1 | 74.978 | 16 | −8.14688 | 0.006 | 0.0000 |
| VASP | r2scan+rvv10 (spin) | 600 | K1 | 75.106 | 16 | −8.14689 | 0.002 | 0.0000 |
| VASP | r2scan+rvv10 | 600 | K1 | 74.978 | 56 | −8.15328 | −0.002 | 0.0000 |
